# A pull to the peak of the stress for F1-1: Sr3Y13Al4

Its self-consistent runs, the preliminary ones and those for corrections included. Energies and band edges depend on the cutoff and k-points, and different programs and functionals share no zero
| Program | Functional | Cutoff (eV) | Cell | Å³/atom | k-points | Energy (eV) | Pressure (GPa) | Largest force (eV/Å) |
| --- | --- | --- | --- | --- | --- | --- | --- | --- |
| Our DFT code | r2scan+rvv10 | 500 | Sr3Y13Al4 | 31.695 | 22 | −62981.10176 | −0.004 | 0.0091 |
| Our DFT code | r2scan+rvv10 | 500 | Sr3Y13Al4 | 31.695 | 48 | −62981.10869 | −0.009 | 0.0207 |
| Our DFT code | r2scan+rvv10 | 500 | Sr3Y13Al4 | 31.833 | 43 | −62981.09767 | −0.079 | 0.0008 |
| Our DFT code | r2scan+rvv10 | 500 | Sr3Y13Al4 | 32.262 | 43 | −62981.08460 | −0.587 | 0.0011 |
| Our DFT code | r2scan+rvv10 | 500 | Sr3Y13Al4 | 31.975 | 43 | −62981.09266 | −0.247 | 0.0010 |
| Our DFT code | r2scan+rvv10 | 500 | Sr3Y13Al4 | 31.831 | 43 | −62981.09101 | −0.106 | 0.0006 |
| Our DFT code | r2scan+rvv10 | 500 | Sr3Y13Al4 | 31.894 | 43 | −62981.09858 | −0.159 | 0.0003 |
| Our DFT code | r2scan+rvv10 | 500 | Sr3Y13Al4 | 32.477 | 43 | −62980.97209 | −0.599 | 0.0007 |
| Our DFT code | r2scan+rvv10 | 500 | Sr3Y13Al4 | 32.424 | 43 | −62980.97391 | −0.532 | 0.0007 |
| Our DFT code | r2scan+rvv10 | 500 | Sr3Y13Al4 | 33.096 | 43 | −62980.64052 | −0.829 | 0.0011 |
| Our DFT code | r2scan+rvv10 | 500 | Sr3Y13Al4 | 33.127 | 43 | −62980.64215 | −0.844 | 0.0016 |
| Our DFT code | r2scan+rvv10 | 500 | Sr3Y13Al4 | 33.795 | 43 | −62980.21794 | −0.890 | 0.0018 |
| Our DFT code | r2scan+rvv10 | 500 | Sr3Y13Al4 | 33.902 | 43 | −62980.22169 | −0.934 | 0.0007 |
| Our DFT code | r2scan+rvv10 | 500 | Sr3Y13Al4 | 33.938 | 43 | −62980.22185 | −0.953 | 0.0017 |
| Our DFT code | r2scan+rvv10 | 500 | Sr3Y13Al4 | 34.719 | 43 | −62979.79294 | −0.827 | 0.0021 |
| Our DFT code | r2scan+rvv10 | 500 | Sr3Y13Al4 | 34.883 | 43 | −62979.79534 | −0.916 | 0.0010 |
| Our DFT code | r2scan+rvv10 | 500 | Sr3Y13Al4 | 34.911 | 43 | −62979.79542 | −0.930 | 0.0006 |
| Our DFT code | r2scan+rvv10 | 500 | Sr3Y13Al4 | 33.536 | 43 | −62980.43705 | −0.940 | 0.0005 |
| Our DFT code | r2scan+rvv10 | 500 | Sr3Y13Al4 | 33.738 | 43 | −62980.33006 | −0.957 | 0.0003 |
